# Charges and bonding: Dy3V3Pb2F32, polymorph F3

Calculated with VASP (r²SCAN+rVV10, r²SCAN and HSE06).

The nominal charges in Dy3V3Pb2F32 are Dy +3, V +5, Pb +4 and F -1.

Charges and bonding of Dy3V3Pb2F32 in polymorph F3
Structure: F3-1 (P1), 40 atoms, standing for 100% of the weight at 300 K
That share includes any other orderings that were assigned to it
4f electrons kept in the core: Dy
Method: Bader basins of the density in r²SCAN with rVV10, by critic2

Bader charges (e) and basin volumes (Å³), as each element's mean (± is the change with lighter settings and to HSE06, and at least 0.01)
Dy: +2.32 ± 0.02, nominal charge +3, volume 12.9, sites from +2.31 to +2.34
V: +2.60 ± 0.09, nominal charge +5, volume 5.9
Pb: +2.52 ± 0.05, nominal charge +4, volume 12.6, sites from +2.51 to +2.53
F: -0.62 ± 0.01, nominal charge -1, volume 13.8, sites from -0.76 to -0.45
Nominal charges are assumed with the formula, for every polymorph alike, and need not be this structure's oxidation states

Hirshfeld charges (e), as each element's mean
Dy +0.67, V +0.69, Pb +0.82, F -0.18

Least density on the line between neighbours (e/Å³), as a mean, with their mean distance and the ELF there
V–F: 1.02 at 1.79 Å, ELF 0.21
Pb–F: 0.63 at 2.11 Å, ELF 0.23
Dy–F: 0.40 at 2.28 Å, ELF 0.14

Range of the smooth density's electrostatic energy at the nuclei, among each element's sites (eV; not core levels: no exchange, correlation or one-centre terms)
Dy 0.41, V 0.48, Pb 0.04, F 2.13

Wall time and hardware
Rough PBE steps, only to start the orbitals (for the charges), in VASP at 600 eV, 40 atoms of F3-1 (P1), 14 k-points, 198 bands: 326 s on 16 CPU cores (AMD EPYC)
r²SCAN+rVV10, self-consistent (for the charges), in VASP at 600 eV, 40 atoms of F3-1 (P1), 14 k-points, 198 bands: 423 s on 16 CPU cores (AMD EPYC)
r²SCAN+rVV10, ELF of converged orbitals (for the charges), in VASP at 600 eV, 40 atoms of F3-1 (P1), 14 k-points, 200 bands: 13 s on 16 CPU cores (AMD EPYC)
Rough PBE steps, only to start the orbitals (for the charges' error bars), in VASP at 500 eV, 40 atoms of F3-1 (P1), 4 k-points, 210 bands: 57 s on 60 CPU cores (Intel(R) Xeon(R) Processor)
r²SCAN, self-consistent (for the charges' error bars), in VASP at 500 eV, 40 atoms of F3-1 (P1), 4 k-points, 210 bands: 70 s on 60 CPU cores (Intel(R) Xeon(R) Processor)
HSE06, self-consistent from converged r²SCAN orbitals (for the charges' error bars), in VASP at 500 eV, 40 atoms of F3-1 (P1), 4 k-points, 180 bands: 537 s on 60 CPU cores (Intel(R) Xeon(R) Processor)
Bader basins in critic2, 40 atoms of F3-1 (P1), grid 80×108×216: 5.7 s with 16 CPU threads (AMD EPYC)
Hirshfeld charges in critic2, 40 atoms of F3-1 (P1), grid 80×108×216: 14.5 s with 16 CPU threads (AMD EPYC)
